# Optical properties: Se4Si3Cl4, polymorph S6

The nominal charges in Se4Si3Cl4 are Se +4, Si -4 and Cl -1.

Optical properties of Se4Si3Cl4 in polymorph S6
Structure: S6 (P-1), 22 atoms
Method: independent electrons in r²SCAN+rVV10, shifted by 0.62 eV to HSE06's gap
Left out: excitons, local fields (not in the ±; a field response has them), transitions that need a phonon, spin–orbit coupling in the spectrum, bands over 24 eV up


VASP, static dielectric tensor before the shift
     E(ev)        X           Y           Z          XY          YZ          ZX
    0.000000    4.590762    4.539743    4.136919   -0.001091    0.004682    0.163353

VASP, HSE06's levels at the band edges (eV)
 k-point     5 :       0.2500    0.3333    0.5000
  band No.  band energies     occupation
     63       0.8317      2.00000
     64       0.9024      2.00000
     65       4.8530      0.00000
     66       4.9950      0.00000
 k-point     2 :       0.5000    0.0000    0.0000
  band No.  band energies     occupation
     63       0.7207      2.00000
     64       0.7271      2.00000
     65       4.5116      0.00000
     66       4.5188      0.00000

Direct transitions in r²SCAN+rVV10, with oscillator strengths f along x, y, z
lowest: 3.088 eV at Γ, (Se p 95%) → (Se p 47% and Si s 33%), f = 0.0181, 0.0244, 0.0001
lowest with f ≥ 0.05: 3.259 eV at (0.5, 0, 0), (Se p 96%) → (Se p 40%, Si s 29%, Si p 14% and Se d 12%), f = 0.5672, 0.0210, 0.0162

First and highest prominent peaks of the mean ε₂ below 14 eV
6.20 eV: 5.61, Se p → Se p 27% and Se p → Si p 21%
8.84 eV: 5.91, Se p → Si p 16% and Se p → Se p 15%
10.74 eV: 4.14, Cl p → Si s 11% and Cl p → Cl p 10%

Highest prominent peak of the loss function below 25 eV
21.3 eV: 2.61

Colour of daylight after 10 µm (CIELAB)
after the shift: L* 100, a* 0, b* 0
with no shift: L* 100, a* 0, b* 0

Values (± is the change between k-meshes, and at least the last digit)
Gap in r²SCAN+rVV10 (eV): 2.99
Gap in HSE06 (eV): 3.61 ± 0.02
Least direct gap after the shift (eV): 3.70 ± 0.02
Gap in HSE06 with r²SCAN's spin–orbit change (eV): 3.60 ± 0.02
Mean electronic permittivity after the shift: 4.14 ± 0.01
Most that the missing bands could add to it, by the sum rule: 0.04
Mean permittivity with no shift: 4.42
Mean index at 589 nm: 2.109 ± 0.003
Birefringence at 589 nm without local fields: 0.149 ± 0.001
Abbe number: 19 ± 1
Energy at which absorption first reaches 1 per µm (eV): 3.82 ± 0.04
Absorption 0.5 eV above the least direct gap (1/µm): 10.3 ± 2.4
Ideal solar efficiency of a 500 nm film (%): 0.2 ± 0.1
Solar limit of a perfect absorber with the same gap (%): 0.9 ± 0.1

Wall time and hardware
Rough PBE steps, only to start the orbitals (for the spectrum), in VASP at 600 eV, 22 atoms of S6 (P-1), 14 k-points, 84 bands: 52 s on 16 CPU cores (AMD EPYC)
r²SCAN+rVV10, self-consistent (for the spectrum), in VASP at 600 eV, 22 atoms of S6 (P-1), 14 k-points, 84 bands: 141 s on 16 CPU cores (AMD EPYC)
r²SCAN+rVV10, dielectric function at the held density (for the spectrum), in VASP at 600 eV, 22 atoms of S6 (P-1), 14 k-points, 256 bands: 230 s on 16 CPU cores (AMD EPYC)
r²SCAN+rVV10, dielectric function at the held density (for the spectrum), in VASP at 600 eV, 22 atoms of S6 (P-1), 31 k-points, 256 bands: 470 s on 16 CPU cores (AMD EPYC)
r²SCAN+rVV10, dipoles at single k-points at the held density (for the spectrum), in VASP at 600 eV, 22 atoms of S6 (P-1), 3 k-points, 96 bands: 40 s on 16 CPU cores (AMD EPYC)
Rough PBE steps, only to start the orbitals (for HSE06's gap), in VASP at 500 eV, 22 atoms of S6 (P-1), 4 k-points, 84 bands: 21 s on 16 CPU cores (Intel(R) Xeon(R) Processor @ 2.80GHz)
r²SCAN, self-consistent (for HSE06's gap), in VASP at 500 eV, 22 atoms of S6 (P-1), 4 k-points, 84 bands: 60 s on 16 CPU cores (Intel(R) Xeon(R) Processor @ 2.80GHz)
r²SCAN, continued with the band edges' points (for HSE06's gap), in VASP at 500 eV, 22 atoms of S6 (P-1), 5 k-points, 84 bands: 75 s on 16 CPU cores (Intel(R) Xeon(R) Processor @ 2.80GHz)
HSE06, self-consistent from converged r²SCAN orbitals (for HSE06's gap), in VASP at 500 eV, 22 atoms of S6 (P-1), 5 k-points, 96 bands: 187 s on 16 CPU cores (Intel(R) Xeon(R) Processor @ 2.80GHz)
Rough PBE steps, only to start the orbitals (for the error bar of HSE06's gap), in VASP at 500 eV, 22 atoms of S6 (P-1), 2 k-points, 84 bands: 9 s on 16 CPU cores (AMD EPYC)
r²SCAN, self-consistent (for the error bar of HSE06's gap), in VASP at 500 eV, 22 atoms of S6 (P-1), 2 k-points, 84 bands: 22 s on 16 CPU cores (AMD EPYC)
r²SCAN, continued with the band edges' points (for the error bar of HSE06's gap), in VASP at 500 eV, 22 atoms of S6 (P-1), 3 k-points, 84 bands: 31 s on 16 CPU cores (AMD EPYC)
HSE06, self-consistent from converged r²SCAN orbitals (for the error bar of HSE06's gap), in VASP at 500 eV, 22 atoms of S6 (P-1), 3 k-points, 96 bands: 61 s on 16 CPU cores (AMD EPYC)
Rough PBE steps, only to start the orbitals (for the spin–orbit change), in VASP at 500 eV, 22 atoms of S6 (P-1), 4 k-points, 84 bands: 12 s on 16 CPU cores (Intel(R) Xeon(R) Processor)
r²SCAN, self-consistent (for the spin–orbit change), in VASP at 500 eV, 22 atoms of S6 (P-1), 4 k-points, 84 bands: 31 s on 16 CPU cores (Intel(R) Xeon(R) Processor)
r²SCAN, continued with the band edges' points (for the spin–orbit change), in VASP at 500 eV, 22 atoms of S6 (P-1), 5 k-points, 84 bands: 41 s on 16 CPU cores (Intel(R) Xeon(R) Processor)
Rough PBE steps, only to start the orbitals of spinors (for the spin–orbit change), in VASP at 500 eV, 22 atoms of S6 (P-1), 4 k-points, 168 bands: 45 s on 16 CPU cores (Intel(R) Xeon(R) Processor)
r²SCAN with spin–orbit coupling, self-consistent (for the spin–orbit change), in VASP at 500 eV, 22 atoms of S6 (P-1), 4 k-points, 168 bands: 187 s on 16 CPU cores (Intel(R) Xeon(R) Processor)
r²SCAN with spin–orbit coupling, continued with the band edges' points (for the spin–orbit change), in VASP at 500 eV, 22 atoms of S6 (P-1), 5 k-points, 168 bands: 187 s on 16 CPU cores (Intel(R) Xeon(R) Processor)

Further known sources of error: the limited number of empty bands; the mesh of k-points or wave vectors.
